# A search under pressure: K4TlSb6AuO18

DFT here is VASP in r²SCAN+rVV10.

Au at 5 GPa, as DFT relaxed it:
Fm-3m; a 4.064, b 4.064, c 4.064, α 90.0, β 90.0, γ 90.0
Au 4b 0.500 0.000 0.000
Au has 12 neighbours at 2.87 Å.

VASP's OSZICAR for Au at 5 GPa, and the stress from its OUTCAR, to which the script adds a correction for the finite basis (the Pulay stress):
       N       E                     dE             d eps       ncg     rms          rms(c)
DAV:   1    -0.494329528904E+02   -0.49433E+02   -0.59510E-01  8040   0.126E+01    0.528E+00
DAV:   2    -0.494201886378E+02    0.12764E-01   -0.84858E-03  7920   0.176E+00    0.349E+00
DAV:   3    -0.494195470279E+02    0.64161E-03   -0.33742E-03  7928   0.841E-01    0.624E-01
DAV:   4    -0.494194252640E+02    0.12176E-03   -0.28047E-04  7376   0.450E-01    0.304E-02
DAV:   5    -0.494194348971E+02   -0.96331E-05   -0.14398E-05  6760   0.379E-02    0.184E-02
DAV:   6    -0.494194370858E+02   -0.21887E-05   -0.35150E-07  6280   0.139E-02    0.121E-03
DAV:   7    -0.494194371558E+02   -0.69903E-07   -0.77743E-08  3824   0.277E-03
   1 F= -.49419437E+02 E0= -.49418959E+02  d E =-.955955E-03
  in kB      51.37849    51.37849    51.37849    -0.00000    -0.00000    -0.00000
  external pressure =       51.38 kB  Pullay stress =        0.00 kB

TlSbO3 at 5 GPa, as DFT relaxed it:
Cm; a 12.756, b 22.093, c 7.372, α 90.0, β 125.3, γ 90.0
Tl 4b 0.742 0.755 0.388
Tl 4b 0.718 0.904 0.371
Tl 2a 0.057 0.000 0.108
Tl 2a 0.944 0.000 0.479
Tl 4b 0.506 0.830 0.923
Tl 4b 0.503 0.830 0.383
Tl 4b 0.290 0.890 0.440
Sb 4b 0.746 0.918 0.893
Sb 4b 0.744 0.750 0.891
Sb 4b 0.496 0.663 0.391
Sb 4b 0.995 0.837 0.892
Sb 2a 0.490 0.000 0.389
Sb 4b 0.740 0.582 0.887
Sb 2a 0.492 0.000 0.887
O 4b 0.371 0.729 0.209
O 4b 0.121 0.901 0.969
O 4b 0.872 0.903 0.824
O 4b 0.677 0.834 0.822
O 4b 0.562 0.663 0.209
O 4b 0.368 0.600 0.211
O 4b 0.120 0.772 0.957
O 4b 0.621 0.728 0.575
O 4b 0.870 0.771 0.824
O 4b 0.932 0.837 0.578
O 4b 0.807 0.666 0.951
O 4b 0.617 0.596 0.563
O 4b 0.867 0.564 0.206
O 2a 0.563 0.000 0.211
O 4b 0.117 0.563 0.578
O 2a 0.820 0.000 0.974
O 4b 0.117 0.563 0.952
O 4b 0.867 0.564 0.824
O 2a 0.169 0.000 0.825
O 2a 0.414 0.000 0.561
Tl has 5 or 6 O at 2.51–2.98 Å; Sb has 6 O at 1.96–2.00 Å.

VASP's OSZICAR for TlSbO3 at 5 GPa, and the stress from its OUTCAR, to which the script adds a correction for the finite basis (the Pulay stress):
       N       E                     dE             d eps       ncg     rms          rms(c)
DAV:   1    -0.122574693630E+04   -0.12257E+04   -0.12875E+01 17360   0.298E+01    0.517E+00
DAV:   2    -0.122579064616E+04   -0.43710E-01   -0.13969E+00 18360   0.121E+01    0.280E+00
DAV:   3    -0.122580156966E+04   -0.10923E-01   -0.35884E-01 18100   0.720E+00    0.110E+00
DAV:   4    -0.122580481023E+04   -0.32406E-02   -0.63530E-02 18450   0.205E+00    0.106E+00
DAV:   5    -0.122580589867E+04   -0.10884E-02   -0.11451E-02 18440   0.668E-01    0.771E-01
DAV:   6    -0.122580409580E+04    0.18029E-02   -0.15900E-02 17300   0.157E+00    0.204E-01
DAV:   7    -0.122580417285E+04   -0.77051E-04   -0.25780E-03 17980   0.390E-01    0.522E-02
DAV:   8    -0.122580420741E+04   -0.34554E-04   -0.44287E-04 13120   0.153E-01    0.404E-02
DAV:   9    -0.122580420533E+04    0.20809E-05   -0.14766E-04  9240   0.119E-01
   1 F= -.12258042E+04 E0= -.12258042E+04  d E =-.445513-117
  in kB      47.90782    48.40974    47.31415    -0.00000     0.00000     0.50541
  external pressure =       47.88 kB  Pullay stress =        0.00 kB

TlSbO4 at 5 GPa, as DFT relaxed it:
P21/c; a 7.581, b 5.271, c 7.414, α 90.0, β 100.3, γ 90.0
Tl 4e 0.351 0.269 0.616
Sb 4e 0.837 0.239 0.194
O 4e 0.062 0.082 0.692
O 4e 0.169 0.616 0.558
O 4e 0.611 0.044 0.179
O 4e 0.319 0.470 0.883
Tl has 5 O at 2.12–2.30 Å; Sb has 6 O at 1.95–2.00 Å.

VASP's OSZICAR for TlSbO4 at 5 GPa, and the stress from its OUTCAR, to which the script adds a correction for the finite basis (the Pulay stress):
       N       E                     dE             d eps       ncg     rms          rms(c)
DAV:   1    -0.435149913732E+03   -0.43515E+03   -0.88556E+00  7400   0.352E+01    0.339E+00
DAV:   2    -0.435117918907E+03    0.31995E-01   -0.95871E-01  8280   0.171E+01    0.243E+00
DAV:   3    -0.435134874815E+03   -0.16956E-01   -0.16586E-01  8280   0.354E+00    0.152E+00
DAV:   4    -0.435138733504E+03   -0.38587E-02   -0.30914E-02  8280   0.255E+00    0.105E-01
DAV:   5    -0.435139341267E+03   -0.60776E-03   -0.68656E-03  8056   0.911E-01    0.125E-01
DAV:   6    -0.435139527273E+03   -0.18601E-03   -0.19296E-03  8280   0.396E-01    0.778E-02
DAV:   7    -0.435139547146E+03   -0.19873E-04   -0.65757E-04  7288   0.227E-01    0.294E-02
DAV:   8    -0.435139567341E+03   -0.20195E-04   -0.22207E-04  5536   0.128E-01    0.905E-03
DAV:   9    -0.435139573521E+03   -0.61808E-05   -0.77665E-05  4032   0.847E-02    0.567E-03
DAV:  10    -0.435139573681E+03   -0.15949E-06   -0.32829E-05  3960   0.567E-02
   1 F= -.43513957E+03 E0= -.43513957E+03  d E =-.687008E-12
  in kB      47.79129    47.86381    47.92022     0.00000     0.00000    -0.08337
  external pressure =       47.86 kB  Pullay stress =        0.00 kB

KSb5O13 at 5 GPa, as DFT relaxed it:
P21/m; a 5.493, b 16.589, c 5.501, α 90.0, β 107.1, γ 90.0
K 2e 0.623 0.250 0.371
Sb 4f 0.885 0.079 0.115
Sb 2d 0.500 0.000 0.500
Sb 4f 0.735 0.861 0.266
O 2e 0.323 0.250 0.683
O 4f 0.951 0.846 0.051
O 4f 0.486 0.114 0.516
O 4f 0.190 0.000 0.189
O 4f 0.563 0.132 0.030
O 4f 0.030 0.866 0.566
O 4f 0.271 0.010 0.725
K has 7 O at 2.58–2.71 Å; Sb has 6 O at 1.90–2.13 Å.

VASP's OSZICAR for KSb5O13 at 5 GPa, and the stress from its OUTCAR, to which the script adds a correction for the finite basis (the Pulay stress):
       N       E                     dE             d eps       ncg     rms          rms(c)
DAV:   1    -0.480864415056E+03   -0.48086E+03   -0.11965E+01 19784   0.681E+01    0.433E+00
DAV:   2    -0.480783834208E+03    0.80581E-01   -0.15220E+00 19872   0.215E+01    0.296E+00
DAV:   3    -0.480808860874E+03   -0.25027E-01   -0.44766E-01 21384   0.738E+00    0.254E+00
DAV:   4    -0.480818357684E+03   -0.94968E-02   -0.89126E-02 20728   0.467E+00    0.705E-01
DAV:   5    -0.480813261488E+03    0.50962E-02   -0.25058E-02 20048   0.335E+00    0.292E-01
DAV:   6    -0.480813573285E+03   -0.31180E-03   -0.12491E-02 21320   0.103E+00    0.197E-01
DAV:   7    -0.480813637297E+03   -0.64012E-04   -0.14979E-03 21328   0.388E-01    0.130E-01
DAV:   8    -0.480813594462E+03    0.42835E-04   -0.44623E-04 18360   0.476E-01    0.367E-02
DAV:   9    -0.480813587221E+03    0.72409E-05   -0.23000E-04 16208   0.197E-01    0.261E-02
DAV:  10    -0.480813586489E+03    0.73238E-06   -0.16392E-05  9168   0.751E-02
   1 F= -.48081359E+03 E0= -.48081359E+03  d E =-.510124E-29
  in kB      48.32825    48.43468    48.49708     0.00000     0.00000    -0.04939
  external pressure =       48.42 kB  Pullay stress =        0.00 kB

KSbO3 at 5 GPa, as DFT relaxed it:
Pn-3 (origin choice 1); a 9.439, b 9.439, c 9.439, α 90.0, β 90.0, γ 90.0
K 4c 0.750 0.750 0.750
K 8e 0.350 0.350 0.350
Sb 12g 0.500 0.000 0.159
O 24h 0.340 0.996 0.710
O 12f 0.000 0.000 0.641
K has 6 O at 2.57–2.81 Å; Sb has 6 O at 1.95–2.01 Å.

VASP's OSZICAR for KSbO3 at 5 GPa, and the stress from its OUTCAR, to which the script adds a correction for the finite basis (the Pulay stress):
       N       E                     dE             d eps       ncg     rms          rms(c)
DAV:   1    -0.719302184821E+03   -0.71930E+03   -0.11542E+01  4815   0.345E+01    0.633E+00
DAV:   2    -0.718873055934E+03    0.42913E+00   -0.18068E+00  5115   0.213E+01    0.204E+00
DAV:   3    -0.718861049543E+03    0.12006E-01   -0.63592E-01  5280   0.744E+00    0.158E+00
DAV:   4    -0.718866728401E+03   -0.56789E-02   -0.72957E-02  5280   0.188E+00    0.177E+00
DAV:   5    -0.718884236502E+03   -0.17508E-01   -0.47190E-02  5280   0.339E+00    0.926E-01
DAV:   6    -0.718868685019E+03    0.15551E-01   -0.32228E-02  5055   0.263E+00    0.478E-01
DAV:   7    -0.718867823206E+03    0.86181E-03   -0.17661E-02  5175   0.130E+00    0.293E-01
DAV:   8    -0.718868093629E+03   -0.27042E-03   -0.16024E-03  5100   0.227E-01    0.166E-01
DAV:   9    -0.718868136092E+03   -0.42463E-04   -0.43919E-04  3930   0.311E-01    0.317E-02
DAV:  10    -0.718868114186E+03    0.21906E-04   -0.38759E-05  2460   0.173E-01    0.160E-02
DAV:  11    -0.718868122409E+03   -0.82225E-05   -0.90446E-05  3075   0.664E-02
   1 F= -.71886812E+03 E0= -.71886812E+03  d E =-.520087E-34
  in kB      47.66182    47.66182    47.66182     0.00000     0.00000     0.00000
  external pressure =       47.66 kB  Pullay stress =        0.00 kB
